# Thermal expansion and heat capacity: Ge2Bi3Sb3F32, polymorph S10

The nominal charges in Ge2Bi3Sb3F32 are Ge +4, Bi +3, Sb +5 and F -1.

Thermal expansion and heat capacity of polymorph S10, from harmonic phonons in the learned potential
| At 300 K | Value | Error bar | The bar covers |
| --- | --- | --- | --- |
| Volume expansion, first order (10⁻⁶/K) | 64.8 | ±1.1 | supercell, mesh and strain |
| Grüneisen parameter, αBV/Cv | 0.58 | ±0.01 | supercell, mesh and strain |
| Cp (J/(K mol of atoms)) | 20.60 | ±0.01 | supercell, mesh and strain; the expansion's bar |
| Vibrational entropy (J/(K mol of atoms)) | 26.81 | ±0.01 | supercell, mesh and strain |
| Static bulk modulus (GPa) | 19.6 | ±0.1 | supercell, mesh and strain |
| Cp (J/(g K)) | 0.472 | ±0.001 | supercell, mesh and strain; the expansion's bar |
| Debye temperature of the hot limit, from the mean square frequency (K) | 683 | not calculated | nothing |

Linear expansion of S10 at 300 K, to first order (10⁻⁶/K)
| Run | Along a | Along b | Along c | Least principal value | Middle | Greatest |
| --- | --- | --- | --- | --- | --- | --- |
| Main | −0.8 | 75.6 | 21.5 | −43.0 | 27.7 | 80.2 |
| Repeated with other settings | −0.5 | 76.1 | 22.0 | −42.1 | 25.0 | 80.8 |

Against temperature
| T (K) | Volume expansion, first order (10⁻⁶/K) | Volume expansion, quasi-harmonic over volume (10⁻⁶/K) | Cp, first order (J/(g K)) | Bulk modulus, quasi-harmonic over volume (GPa) |
| --- | --- | --- | --- | --- |
| 100 | 50.6 | none | 0.249 | none |
| 200 | 60.9 | none | 0.396 | none |
| 300 | 64.8 | none | 0.472 | none |
| 400 | 66.7 | none | 0.513 | none |

Sources of the error bar on the first-order volume expansion of S10, added in quadrature
| Source | Arithmetic | Change (10⁻⁶/K) |
| --- | --- | --- |
| supercell, mesh and strain | 63.74 − 64.81 | −1.07 |

Limits and warnings
No bar covers anharmonicity beyond the quasi-harmonic level or the functional's error.
For S10 the route over volume gave too little to compare with, so the expansion's bar lacks the two theories' difference, which may be its largest part.
With the force constants interpolated between the supercell's own wave vectors, S10 has imaginary modes down to 0.21i THz, which are left out of any sum that meets them. At q = (0, 0, 1/6) in the conventional cell's reciprocal axes, interpolation gives 0.21i THz, and a supercell that holds that wave vector gives 0.19 THz. So that mode is an artefact of the interpolation.
In S10 54% of the rms force at 600 K isn't harmonic, so its values at that temperature and above are rough.
For F in S10 44% of the rms force isn't harmonic at 300 K, so that element's motion is rough from there.
No separate long-range electric term is added to the phonons, so the splitting of longitudinal from transverse optical modes is missing at Γ and rough near it.
Values above room temperature assume that the phase survives.

Wall time and hardware
The relaxation and the phonons at rest, under strain and at each volume, with their tests, in the learned potential, for S10 (40 atoms in the cell): 109 s on one H100 and 20 CPU cores, both shared with up to five other calculations.
